# Local structure and the atoms' vibrations: Al5Bi2Cl21, polymorph S458

The nominal charges in Al5Bi2Cl21 are Al +3, Bi +3 and Cl -1.

Local structure and the atoms' vibrations of polymorph S458: near contacts, from the learned potential's harmonic phonons
| Pair | Contacts in the primitive cell | Mean length (Å) | Static variance (Å²) | Thermal σ² at 20 K (Å²) | At 300 K | Range of lengths (Å) | Range of σ² at 300 K |
| --- | --- | --- | --- | --- | --- | --- | --- |
| Al–Cl | 60 | 2.316 | 0.0003 | 0.0035 | 0.0062 | 2.279 to 2.349 | 0.0052 to 0.0084 |
| Bi–Cl | 24 | 2.710 | 0.0047 | 0.0032 | 0.0105 | 2.625 to 2.863 | 0.0059 to 0.0206 |

The atoms' vibrations in S458, where β is the reduced partition function ratio for a nominal isotope one unit heavier than the element's mean mass
| Element | Kinetic energy at 300 K (meV) | Mean force constant (N/m) | 1000 ln β per mass unit at 300 K | At 600 K |
| --- | --- | --- | --- | --- |
| Al | 46.53 | 175 | 10.72 | 2.79 |
| Cl | 42.08 | 95 | 3.50 | 0.89 |
| Bi | 39.63 | 143 | 0.16 | 0.04 |

Limits and warnings
The motion is harmonic, so the peaks are symmetric. These values have no error bar of their own. In a shaken cell the potential's harmonic forces are 1.00 times r²SCAN+rVV10's, and σ² goes as the inverse square root of that ratio when cold and as its inverse when hot.
With the force constants interpolated between the supercell's own wave vectors, S458 has imaginary modes down to 0.27i THz, which are left out of any sum that meets them. At q = (−1/5, 1/5, 0) in the conventional cell's reciprocal axes, interpolation gives 0.27i THz, and a supercell that holds that wave vector gives 0.29 THz. So that mode is an artefact of the interpolation.
In S458 42% of the rms force at 600 K isn't harmonic, so its values at that temperature and above are rough.
For Bi in S458 41% of the rms force isn't harmonic at 300 K, so that element's motion is rough from there.
No separate long-range electric term is added to the phonons, so the splitting of longitudinal from transverse optical modes is missing at Γ and rough near it.

Wall time and hardware
The phonons, the pair distributions and the neutron spectra together, in the learned potential, for S458 (56 atoms in the cell): 58 s on one H100 and 20 CPU cores, both shared with up to five other calculations.
